# Carrier masses: Ti6Sn2PbBr36, polymorph S293

The nominal charges in Ti6Sn2PbBr36 are Ti +4, Sn +4, Pb +4 and Br -1.

Band edges (VASP, r²SCAN without spin–orbit coupling; interpolated by BoltzTraP2)
| State | Share that it stands for at 300 K | k-points | Valence top (eV) | Conduction bottom (eV) | Gap (eV) | Fit's miss at held-out points (meV) |
| --- | --- | --- | --- | --- | --- | --- |
| S293 | 1.00 | 68 | −1.343 | 0.393 | 1.736 | 1.8 |

Effective masses at 300 K and a net doping of 10¹⁷ per cm³, in mₑ (BoltzTraP2; the conductivity mass is the harmonic mean of three perpendicular axes; k and [u v w], a lattice direction within 8°, refer to the cell that was run, which may be oblique and unlike the conventional one, and directions in round brackets are Cartesian in its frame; ± is the largest change with a tenth of the k-points left out)
| State | Carriers | Edge's character in the run that relaxed the cell | Edge at k | Valleys there, with spin | Band's width (eV) | Conductivity mass | Lightest | Heaviest | Density-of-states mass |
| --- | --- | --- | --- | --- | --- | --- | --- | --- | --- |
| S293 | holes | Br p 99% | (0, 0, 0.5) | 2 | 0.07 | 10.7 ± 0.3 | 5.6 along [−1 0 0] | over 30 along [0 −2 1] | 4.8 |
| S293 | electrons | Br p 63%, Pb s 31% | (0, 0, 0) | 2 | 0.24 | 3.15 ± 0.01 | 1.1 along [−1 0 0] | over 30 along [−1 −2 0] | 4.0 |

The undoped crystal, with the gap for atoms at rest widened by 1.90 eV, as the dielectric-dependent hybrid of r²SCAN widens it
| State | T (K) | Gap (eV) | N_c (per cm³) | N_v (per cm³) | Carriers of each kind (per cm³) |
| --- | --- | --- | --- | --- | --- |
| S293 | 300 | 3.63 | 2.0×10²⁰ | 2.7×10²⁰ | 7.1×10⁻¹¹ |
| S293 | 600 | 3.63 | 3.2×10²⁰ | 1.2×10²¹ | 3.4×10⁵ |
| S293 | 900 | 3.63 | 4.3×10²⁰ | 2.4×10²¹ | 6.8×10¹⁰ |

No mobility from the Boltzmann equation
For holes: The holes' conductivity mass is over 3 electron masses, so they would go only about an atomic spacing between collisions, and band transport doesn't describe them.
For electrons: The electrons' conductivity mass is over 3 electron masses, so they would go only about an atomic spacing between collisions, and band transport doesn't describe them.

Wall time and hardware
VASP, r²SCAN, the density and the bands at 68 k-points, with their fit; 45 atoms; 6335 s on 60 CPUs (Intel Xeon)
BoltzTraP2, four fits of the bands with their transport sums; 45 atoms; 19 s on 4 CPUs (AMD EPYC)
BoltzTraP2, one fit with the sums for the Hall factor; 45 atoms; 17 s on 16 CPUs (AMD EPYC)
